# Phonons of MgSb2O4 in DFT: Mg5Sb4S2O9

Calculated with VASP (r²SCAN+rVV10) and phonopy.

## The displacements

| Run | Atom | Displacement (Å) | Energy above the undisplaced cell (meV) | Restoring force over displacement (eV/Å²) | Electronic steps |
| --- | --- | --- | --- | --- | --- |
| 1 | O 1 | 0.0164 0.0000 0.0115 | 2.75 | 7.904 | 10 |
| 2 | O 1 | 0.0000 0.0164 0.0115 | 3.39 | 18.786 | 11 |
| 3 | O 17 | 0.0164 0.0000 0.0115 | 0.88 | 7.150 | 11 |
| 4 | O 17 | 0.0000 0.0164 0.0115 | 3.33 | 19.672 | 15 |
| 5 | Mg 33 | 0.0164 0.0000 0.0115 | 2.66 | 11.314 | 11 |
| 6 | Sb 41 | 0.0164 0.0000 0.0115 | 4.38 | 19.106 | 10 |
| 7 | Sb 41 | 0.0000 0.0164 0.0115 | 5.54 | 22.109 | 11 |
| 8 | O 1 | −0.0164 0.0000 −0.0115 | 1.11 | 7.478 | 12 |
| 9 | O 1 | 0.0000 −0.0164 −0.0115 | 4.76 | 18.108 | 11 |
| 10 | O 17 | −0.0164 0.0000 −0.0115 | 2.80 | 7.323 | 12 |
| 11 | O 17 | 0.0000 −0.0164 −0.0115 | 5.06 | 18.410 | 12 |
| 12 | Mg 33 | −0.0164 0.0000 −0.0115 | 2.68 | 11.443 | 12 |
| 13 | Sb 41 | −0.0164 0.0000 −0.0115 | 4.32 | 20.391 | 11 |
| 14 | Sb 41 | 0.0000 −0.0164 −0.0115 | 4.28 | 23.136 | 15 |

## The run that the report quotes

```
DAV:   9    -0.730589471033E+03    0.13471E-03   -0.33395E-04  1040   0.297E-01    0.502E-02
DAV:  10    -0.730589459200E+03    0.11832E-04   -0.10876E-04  1000   0.146E-01    0.259E-02
DAV:  11    -0.730589467510E+03   -0.83094E-05   -0.17601E-05   552   0.469E-02    0.138E-02
DAV:  12    -0.730589458544E+03    0.89656E-05   -0.91300E-06   528   0.429E-02    0.821E-03
DAV:  13    -0.730589454258E+03    0.42866E-05   -0.10611E-05   504   0.427E-02    0.211E-03
DAV:  14    -0.730589450834E+03    0.34242E-05   -0.13276E-06   384   0.259E-02    0.210E-03
DAV:  15    -0.730589452084E+03   -0.12506E-05   -0.90439E-07   384   0.263E-02
   1 F= -.73058945E+03 E0= -.73058945E+03  d E =-.124587E-26
```

```
  FREE ENERGIE OF THE ION-ELECTRON SYSTEM (eV)
  ---------------------------------------------------
  free  energy   TOTEN  =      -730.58945208 eV

  energy  without entropy=     -730.58945208  energy(sigma->0) =     -730.58945208
 POSITION                                       TOTAL-FORCE (eV/Angst)
 -----------------------------------------------------------------------------------
      3.06967      0.83074      2.96943        -0.032205     -0.264012     -0.024606
      3.06967      0.83074      8.90830        -0.045798      0.050664      0.004510
      0.83074     -3.06967      5.93886         0.046031      0.044302     -0.002498
      0.83074      5.37156      5.93886         0.044525      0.052371      0.005358
      7.61050      3.06967     11.87773        -0.056040     -0.049329      0.003983
      7.61050     -5.37156     11.87773        -0.036852     -0.051147      0.001688
      1.15095     -3.38988      8.90830         0.035403      0.074442     -0.007809
      1.15095      5.05135      8.90830         0.047956      0.053042      0.001772
      7.29029     -5.05135      8.90830        -0.046896     -0.047673      0.000940
      7.29029      3.38988      8.90830        -0.051736     -0.049408     -0.003856
      5.37156     -0.83074      8.90830         0.049407     -0.043594      0.000221
      5.37156     -0.83074     14.84716         0.039330     -0.035302     -0.000466
      5.05135     -1.15095      5.93886         0.045839     -0.048257     -0.002487
      5.05135     -1.15095     11.87773         0.043982     -0.044142      0.002145
      3.38988      1.15095     11.87773        -0.047053      0.055768      0.021591
      3.38988      1.15095      5.93886        -0.037031      0.041306     -0.006364
      5.70709     -6.95477     10.39301         0.054237      0.052722     -0.003628
      5.70709      1.48647     10.39301         0.057150      0.056267     -0.000080
      1.48647     -5.70709      7.42358        -0.017844     -0.099423     -0.088669
      1.48647      2.73415      7.42358         0.060031     -0.054697      0.008629
      6.95477     -2.73415      7.42358        -0.056127      0.059159     -0.001125
      6.95477     -2.73415     13.36245        -0.061170      0.058358      0.000167
      2.73415     -1.48647     10.39301        -0.054261     -0.053329      0.005996
      2.73415     -1.48647      4.45415        -0.057432     -0.048600     -0.007674
      2.73415     -1.48647      7.42358        -0.053368     -0.058905     -0.006867
      2.73415      6.95477      7.42358        -0.058472     -0.043247      0.011162
      6.95477     -2.73415     10.39301        -0.055194      0.058569      0.001596
      6.95477      5.70709     10.39301        -0.061787      0.059709      0.000032
      1.48647      2.73415      4.45415         0.112236     -0.091517     -0.057423
      1.48647      2.73415     10.39301         0.055831     -0.063653      0.011585
      5.70709      1.48647     13.36245         0.047939      0.051987      0.001679
      5.70709      1.48647      7.42358         0.058614      0.056904      0.000503
      4.22062      0.00000      4.45415         0.013625     -0.012859      0.022974
      4.22062     -0.00000     10.39301         0.002028     -0.006257     -0.005950
      0.00000     -4.22062      7.42358        -0.001140      0.013557      0.011107
      0.00000      4.22062      7.42358         0.001241     -0.000886     -0.003588
      4.22062      0.00000     13.36245         0.021027     -0.030706     -0.018495
      4.22062      0.00000      7.42358        -0.002057     -0.001056     -0.000679
      0.00000      4.22062      4.45415         0.021304     -0.005234     -0.008300
      0.00000     -4.22062      4.45415        -0.002679      0.001865     -0.000480
      2.83230     -5.70314      8.89679         0.021508      0.371047      0.216512
      2.83230      2.75445      8.90830        -0.007137     -0.045174     -0.010719
      2.75445     -2.83230      5.93886        -0.043035      0.012062      0.010503
      2.75445      5.60894      5.93886        -0.045207     -0.007018     -0.015376
      5.68678      2.83230     11.87773         0.053804     -0.002019     -0.004248
      5.68678     -5.60894     11.87773         0.036017     -0.007759     -0.000520
      1.38832     -1.46617      8.90830         0.000849     -0.066764     -0.000706
      1.38832     -1.46617      2.96943         0.001498     -0.066129     -0.000126
      7.05291      1.46617     14.84716        -0.003827      0.047117      0.001484
      7.05291      1.46617      8.90830        -0.014343      0.048302      0.002271
      5.60894     -2.75445      8.90830        -0.002510      0.035540      0.001039
      5.60894      5.68678      8.90830         0.014156      0.039102      0.000283
      6.97507     -1.38832      5.93886        -0.043361     -0.013076     -0.000614
      6.97507     -1.38832     11.87773        -0.041538     -0.008863     -0.000225
      1.46617      1.38832     11.87773         0.013130     -0.004114     -0.050201
      1.46617      1.38832      5.93886         0.037405      0.029985     -0.015953
 -----------------------------------------------------------------------------------
    total drift:                               -0.003139      0.004935     -0.000037
```

## Frequencies at the wave vectors that the supercell holds, in THz

(0.500, 0.500, 0.500): 1.71 1.71 1.71 1.71 1.82 1.82 1.82 1.82 2.88 2.88 2.88 2.88 3.58 3.58 3.58 3.58 4.22 4.22 4.22 4.22 4.77 4.77 4.77 4.77 5.61 5.61 5.61 5.61 6.10 6.10 6.10 6.10 8.26 8.26 8.26 8.26 8.96 8.96 8.96 8.96 9.99 9.99 9.99 9.99 10.52 10.52 10.52 10.52 11.33 11.33 11.33 11.33 12.41 12.41 12.41 12.41 13.22 13.22 13.22 13.22 15.23 15.23 15.23 15.23 15.80 15.80 15.80 15.80 17.97 17.97 17.97 17.97 18.71 18.71 18.71 18.71 21.20 21.20 21.20 21.20 21.49 21.49 21.49 21.49

Further known sources of error: the electrons' incomplete convergence.
